# Searches of neighbouring compositions: Li5H2NO2

DFT here is VASP in r²SCAN+rVV10. “The potential” is a learned interatomic potential.

Li7H4N3O, as DFT relaxed it:
P1; a 3.442, b 5.936, c 5.962, α 108.9, β 90.7, γ 90.1
Li 0.064 0.527 0.540
Li 0.571 0.564 0.072
Li 0.563 0.285 0.301
Li 0.046 0.000 0.068
Li 0.581 0.997 0.502
Li 0.077 0.762 0.306
Li 0.574 0.760 0.781
H 0.086 0.208 0.587
H 0.105 0.478 0.871
H 0.308 0.144 0.846
H 0.736 0.240 0.852
N 0.571 0.140 0.926
N 0.072 0.139 0.406
N 0.068 0.659 0.927
O 0.572 0.647 0.420
Li has 4 N/O at 1.91–2.39 Å; H has 1 N at 1.02 Å.

The relaxation of Li7H4N3O on the coarser k-mesh, printed by the script:
step  energy/eV  volume/Å³  force/(eV/Å)  pressure/GPa  cycles
   1  -87.83444    115.079        0.1691         0.258       8
   2  -87.82509    112.792        0.1618         1.422      10
   3  -87.83594    115.263        0.2025        -0.305      12
   4  -87.83665    115.232        0.0769        -0.157      10
   5  -87.83678    115.304         0.077        -0.085      11
   6  -87.83772    115.222        0.0108        -0.101       9

VASP's OSZICAR for Li7H4N3O, on the final 7×4×4 k-mesh:
       N       E                     dE             d eps       ncg     rms          rms(c)
DAV:   1    -0.878423195671E+02   -0.87842E+02   -0.13993E+00  5720   0.108E+01    0.282E+00
DAV:   2    -0.878384261873E+02    0.38934E-02   -0.45090E-02  7288   0.178E+00    0.157E+00
DAV:   3    -0.878380370286E+02    0.38916E-03   -0.59118E-03  6468   0.531E-01    0.340E-01
DAV:   4    -0.878381887606E+02   -0.15173E-03   -0.86366E-04  7528   0.350E-01    0.543E-02
DAV:   5    -0.878381535836E+02    0.35177E-04   -0.11083E-04  7440   0.117E-01    0.293E-02
DAV:   6    -0.878381472421E+02    0.63415E-05   -0.16100E-05  6352   0.391E-02    0.959E-03
DAV:   7    -0.878381423287E+02    0.49134E-05   -0.48359E-06  5560   0.261E-02    0.467E-03
DAV:   8    -0.878381420661E+02    0.26254E-06   -0.19203E-06  3304   0.172E-02
   1 F= -.87838142E+02 E0= -.87838142E+02  d E =-.401739E-11

Li11H5N4O2, as DFT relaxed it:
P1; a 3.419, b 5.938, c 8.359, α 89.6, β 88.5, γ 88.8
Li 0.935 0.637 0.945
Li 0.422 0.808 0.101
Li 0.910 0.966 0.264
Li 0.457 0.467 0.790
Li 0.973 0.333 0.626
Li 0.364 0.109 0.446
Li 0.446 0.124 0.940
Li 0.927 0.287 0.080
Li 0.430 0.784 0.631
Li 0.957 0.960 0.791
Li 0.939 0.681 0.465
H 0.447 0.658 0.319
H 0.055 0.414 0.294
H 0.454 0.459 0.141
H 0.650 0.381 0.385
H 0.668 0.077 0.622
N 0.427 0.464 0.019
N 0.443 0.136 0.696
N 0.915 0.302 0.368
N 0.429 0.816 0.368
O 0.934 0.966 0.024
O 0.940 0.640 0.702
Li has 3 or 4 N/O at 1.87–2.41 Å (and the next, for a site with shorter bonds, at 2.30); H has 1 N at 1.02–1.03 Å.

The relaxation of Li11H5N4O2 on the coarser k-mesh, printed by the script:
step   energy/eV  volume/Å³  force/(eV/Å)  pressure/GPa  cycles
   1  -261.00982    338.529        0.1446         0.331       9
   2  -260.98211    331.803        0.1394         1.542      11
   3  -261.00928     339.45        0.3091         -0.34      13
   4  -261.01264     339.29        0.1168        -0.225       9
   5  -261.01812    339.237        0.0282        -0.162       9

VASP's OSZICAR for Li11H5N4O2, on the final 4×4×3 k-mesh:
       N       E                     dE             d eps       ncg     rms          rms(c)
DAV:   1    -0.261054150921E+03   -0.26105E+03   -0.46165E+00  7608   0.129E+01    0.512E+00
DAV:   2    -0.261038770255E+03    0.15381E-01   -0.15233E-01  9032   0.233E+00    0.278E+00
DAV:   3    -0.261035518489E+03    0.32518E-02   -0.26059E-02  8296   0.730E-01    0.559E-01
DAV:   4    -0.261035011672E+03    0.50682E-03   -0.50241E-03  9312   0.583E-01    0.108E-01
DAV:   5    -0.261034869933E+03    0.14174E-03   -0.99514E-04  8944   0.210E-01    0.637E-02
DAV:   6    -0.261034830520E+03    0.39414E-04   -0.13922E-04  8568   0.524E-02    0.340E-02
DAV:   7    -0.261034789513E+03    0.41007E-04   -0.40698E-05  8464   0.527E-02    0.126E-02
DAV:   8    -0.261034783322E+03    0.61910E-05   -0.14537E-05  4952   0.254E-02
   1 F= -.26103478E+03 E0= -.26103478E+03  d E =-.767732E-40

Li6H2N2O, as DFT relaxed it:
P21/c; a 7.995, b 4.743, c 4.726, α 90.0, β 106.1, γ 90.0
Li 4e 0.424 0.382 0.304
Li 4e 0.147 0.253 0.828
Li 4e 0.852 0.257 0.683
H 4e 0.362 0.894 0.313
N 4e 0.314 0.486 0.627
O 2c 0.000 0.500 0.000
Li has 3 or 4 N/O at 1.99–2.21 Å; H has 1 N at 1.03 Å.

The relaxation of Li6H2N2O on the coarser k-mesh, printed by the script:
step   energy/eV  volume/Å³  force/(eV/Å)  pressure/GPa  cycles
   1  -131.25238    171.585         0.086         0.401       9
   2  -131.24503    175.039        0.0808        -0.635      13
   3  -131.25107    171.913        0.0846        -0.093      10
   4    -131.255     172.21        0.0249        -0.034      10

VASP's OSZICAR for Li6H2N2O, on the final 5×5×3 k-mesh:
       N       E                     dE             d eps       ncg     rms          rms(c)
DAV:   1    -0.131268557540E+03   -0.13127E+03   -0.22482E+00  3576   0.111E+01    0.379E+00
DAV:   2    -0.131259127409E+03    0.94301E-02   -0.65400E-02  4400   0.192E+00    0.204E+00
DAV:   3    -0.131256866779E+03    0.22606E-02   -0.98960E-03  3952   0.551E-01    0.432E-01
DAV:   4    -0.131256650645E+03    0.21613E-03   -0.22235E-03  4520   0.457E-01    0.827E-02
DAV:   5    -0.131256561486E+03    0.89159E-04   -0.27179E-04  4544   0.150E-01    0.345E-02
DAV:   6    -0.131256554486E+03    0.70001E-05   -0.25217E-05  3616   0.373E-02    0.110E-02
DAV:   7    -0.131256549754E+03    0.47316E-05   -0.38778E-06  2280   0.212E-02
   1 F= -.13125655E+03 E0= -.13125655E+03  d E =-.100040E-22

Li8H6N4O, as DFT relaxed it:
P1; a 4.796, b 5.884, c 11.305, α 88.9, β 89.3, γ 66.3
Li 0.307 0.710 0.212
Li 0.754 0.918 0.894
Li 0.106 0.119 0.120
Li 0.793 0.716 0.215
Li 0.608 0.123 0.098
Li 0.491 0.298 0.283
Li 0.006 0.316 0.293
Li 0.809 0.715 0.708
Li 0.184 0.921 0.398
Li 0.932 0.579 0.519
Li 0.583 0.094 0.624
Li 0.270 0.754 0.704
Li 0.077 0.128 0.595
Li 0.019 0.279 0.784
Li 0.506 0.311 0.799
Li 0.678 0.907 0.393
H 0.968 0.663 0.058
H 0.734 0.525 0.923
H 0.218 0.764 0.025
H 0.185 0.097 0.938
H 0.199 0.360 0.972
H 0.646 0.478 0.080
H 0.411 0.705 0.877
H 0.463 0.681 0.536
H 0.261 0.556 0.407
H 0.560 0.234 0.467
H 0.735 0.398 0.431
H 0.348 0.449 0.606
N 0.627 0.607 0.846
N 0.333 0.182 0.948
N 0.712 0.409 0.164
N 0.001 0.825 0.059
N 0.079 0.617 0.350
N 0.777 0.215 0.445
N 0.194 0.418 0.661
N 0.491 0.841 0.553
O 0.396 0.011 0.253
O 0.886 0.023 0.743
Li has 3 or 4 N/O at 1.90–2.32 Å; H has 1 N at 1.02–1.03 Å.

The relaxation of Li8H6N4O on the coarser k-mesh, printed by the script:
step   energy/eV  volume/Å³  force/(eV/Å)  pressure/GPa  cycles
   1  -219.65385    292.196        0.1936         0.213      10
   2  -219.63689     286.39        0.1716         1.192      11
   3  -219.65744    292.536        0.0437        -0.275      10
   4   -219.6581     292.05        0.0431        -0.233       9
   5  -219.65901    291.961        0.0226        -0.108      11

VASP's OSZICAR for Li8H6N4O, on the final 5×4×2 k-mesh:
       N       E                     dE             d eps       ncg     rms          rms(c)
DAV:   1    -0.219722836225E+03   -0.21972E+03   -0.34217E+00  5472   0.130E+01    0.415E+00
DAV:   2    -0.219700418540E+03    0.22418E-01   -0.30914E-01  6176   0.323E+00    0.245E+00
DAV:   3    -0.219672844879E+03    0.27574E-01   -0.30785E-02  6736   0.182E+00    0.425E-01
DAV:   4    -0.219669714733E+03    0.31301E-02   -0.17767E-02  6272   0.778E-01    0.226E-01
DAV:   5    -0.219668256980E+03    0.14578E-02   -0.25366E-03  6712   0.289E-01    0.151E-01
DAV:   6    -0.219667565955E+03    0.69102E-03   -0.45951E-04  6832   0.215E-01    0.646E-02
DAV:   7    -0.219667371432E+03    0.19452E-03   -0.47334E-04  6184   0.164E-01    0.277E-02
DAV:   8    -0.219667403616E+03   -0.32184E-04   -0.37507E-04  5752   0.847E-02    0.227E-02
DAV:   9    -0.219667397482E+03    0.61345E-05   -0.14821E-05  4808   0.334E-02
   1 F= -.21966740E+03 E0= -.21966740E+03  d E =-.119853E-10

The lowest states of the two searches for Li6H5N3O, in the potential:
group  atoms  Å³/atom  meV/atom
P1        15     7.64       0.0
P1        15     7.64       0.0
P1        15     7.67       0.7
P1        15     7.67       0.7
P1        30     7.78       1.0
P1        15     7.70       4.4
P1        15     7.70       4.4
P1        15     7.68       4.8
P1        15     7.61       5.0
P1        60     7.80       7.3
P1        30     7.78       7.8
P1        30     7.79       7.8

The lowest of them:
P1; a 3.346, b 4.826, c 7.106, α 88.4, β 89.7, γ 89.4
Li 0.849 0.439 0.561
Li 0.807 0.875 0.119
Li 0.300 0.981 0.841
Li 0.341 0.956 0.367
Li 0.357 0.478 0.341
Li 0.844 0.950 0.586
H 0.478 0.315 0.039
H 0.980 0.550 0.903
H 0.330 0.329 0.694
H 0.566 0.617 0.808
H 0.048 0.272 0.130
N 0.821 0.714 0.846
N 0.310 0.167 0.106
N 0.346 0.196 0.584
O 0.844 0.715 0.362
Li has 3 or 4 N/O at 1.87–2.28 Å; H has 1 N at 1.02–1.03 Å.

The lowest states of the two searches for Li7H4N3O, in the potential:
group  atoms  Å³/atom  meV/atom
P1        15     7.67       0.0
P1        15     7.71       1.0
P1        15     7.71       1.2
P1        15     7.71       1.2
P1        15     7.66       2.6
Pm        30     7.66       2.6
Pc        30     7.71       5.6
P2/m      30     7.67       9.5
C2        30     7.75      10.4
C2        30     8.01      11.3
P1        30     7.89      12.0
P1        30     7.70      12.9

The lowest of them:
P1; a 3.441, b 5.931, c 5.958, α 71.2, β 89.2, γ 90.0
Li 0.936 0.474 0.540
Li 0.427 0.435 0.072
Li 0.436 0.714 0.301
Li 0.961 0.001 0.071
Li 0.419 0.004 0.498
Li 0.920 0.239 0.306
Li 0.426 0.239 0.780
H 0.911 0.796 0.587
H 0.897 0.521 0.873
H 0.695 0.855 0.855
H 0.270 0.761 0.846
N 0.425 0.859 0.926
N 0.927 0.860 0.406
N 0.930 0.340 0.927
O 0.427 0.352 0.419
Li has 3 or 4 N/O at 1.90–2.41 Å (and the next, for a site with shorter bonds, at 2.32); H has 1 N at 1.02 Å.

The lowest states of the two searches for Li6H2N2O, in the potential:
group  atoms  Å³/atom  meV/atom
P21/c     22     7.80       0.0
Pmn21     22     8.05       0.1
Pmn21     22     8.05       0.1
C2/m      11     7.67       1.6
C2/m      11     7.67       1.6
Cmce      22     7.67       1.6
Pmmn      22     7.67       2.1
P1        44     7.91       4.7
P1        44     7.96       5.1
Pm        44     7.96       5.5
Pm        44     7.96       5.5
P-1       22     7.69       6.4

The lowest of them:
P21/c; a 7.987, b 4.736, c 4.720, α 90.0, β 106.0, γ 90.0
Li 4e 0.424 0.880 0.807
Li 4e 0.148 0.754 0.330
Li 4e 0.853 0.758 0.182
H 4e 0.361 0.392 0.812
N 4e 0.315 0.986 0.127
O 2c 0.000 0.000 0.500
Li has 3 or 4 N/O at 1.98–2.22 Å; H has 1 N at 1.03 Å.

The lowest states of the two searches for Li8H6N4O, in the potential:
group  atoms  Å³/atom  meV/atom
P1        38     7.69       0.0
P1        38     7.68       1.6
P1        38     7.70       2.1
P1        38     7.68       2.2
P1        38     7.72       2.4
P1        38     7.94       3.2
P1        19     7.73       4.2
P1        19     7.81       4.3
P1        19     7.75       4.9
P1        38     7.71       5.8
P1        38     7.83       6.5
P1        19     7.67       7.9

The lowest of them:
P1; a 4.796, b 5.884, c 11.314, α 88.9, β 89.2, γ 66.2
Li 0.309 0.710 0.213
Li 0.754 0.918 0.893
Li 0.106 0.120 0.121
Li 0.794 0.716 0.216
Li 0.610 0.123 0.098
Li 0.490 0.298 0.282
Li 0.005 0.317 0.293
Li 0.809 0.714 0.708
Li 0.183 0.922 0.397
Li 0.931 0.580 0.519
Li 0.579 0.092 0.626
Li 0.266 0.755 0.703
Li 0.075 0.128 0.594
Li 0.016 0.279 0.782
Li 0.505 0.311 0.799
Li 0.677 0.906 0.393
H 0.970 0.664 0.058
H 0.734 0.525 0.923
H 0.217 0.767 0.025
H 0.186 0.099 0.938
H 0.202 0.361 0.970
H 0.648 0.479 0.081
H 0.413 0.705 0.876
H 0.461 0.682 0.536
H 0.261 0.555 0.407
H 0.566 0.230 0.468
H 0.732 0.399 0.431
H 0.348 0.446 0.607
N 0.628 0.605 0.846
N 0.334 0.182 0.949
N 0.712 0.410 0.165
N 0.002 0.826 0.058
N 0.079 0.618 0.350
N 0.778 0.216 0.444
N 0.193 0.418 0.661
N 0.490 0.840 0.553
O 0.397 0.011 0.254
O 0.884 0.023 0.743
Li has 3 or 4 N/O at 1.89–2.31 Å; H has 1 N at 1.02 Å.

The lowest states of the two searches for Li9H7N4O2, in the potential:
group  atoms  Å³/atom  meV/atom
P1        22     7.60       0.0
P1        22     7.60       0.2
P1        22     7.64       0.9
P1        22     7.66       1.9
P1        22     7.64       3.8
P1        44     7.62       8.1
P1        22     7.66       8.4
P1        44     7.71       9.4
P1        44     7.62       9.5
P1        44     7.67      10.0
P1        22     7.59      10.2
P1        44     7.67      10.4

The lowest of them:
P1; a 3.330, b 4.739, c 10.599, α 88.7, β 89.3, γ 89.5
Li 0.026 0.186 0.837
Li 0.003 0.675 0.146
Li 0.490 0.235 0.666
Li 0.551 0.273 0.300
Li 0.018 0.191 0.135
Li 0.024 0.679 0.849
Li 0.521 0.189 0.988
Li 0.515 0.692 0.996
Li 0.028 0.166 0.484
H 0.511 0.576 0.761
H 0.181 0.803 0.621
H 0.728 0.556 0.524
H 0.328 0.569 0.448
H 0.871 0.821 0.351
H 0.307 0.868 0.294
H 0.754 0.860 0.678
N 0.042 0.974 0.308
N 0.018 0.962 0.661
N 0.526 0.433 0.835
N 0.526 0.425 0.485
O 0.514 0.431 0.139
O 0.017 0.937 0.992
Li has 4 N/O at 1.86–2.38 Å; H has 1 N at 1.02 Å.

The lowest states of the two searches for Li11H5N4O2, in the potential:
group  atoms  Å³/atom  meV/atom
P1        44     7.69       0.0
P1        22     7.69       0.5
P1        22     7.74       1.8
P1        22     7.69       2.2
P1        22     7.73       2.4
P1        22     7.74       2.7
P1        22     7.70       2.8
P1        44     7.70       3.2
P1        44     7.72       3.6
P1        22     7.74       3.6
P1        44     7.74       3.7
P1        22     7.69       4.1

The lowest of them:
P1; a 5.937, b 6.829, c 8.944, α 69.0, β 89.9, γ 88.8
Li 0.638 0.440 0.055
Li 0.809 0.261 0.899
Li 0.967 0.086 0.737
Li 0.467 0.625 0.209
Li 0.336 0.301 0.374
Li 0.105 0.402 0.552
Li 0.125 0.193 0.060
Li 0.286 0.004 0.922
Li 0.784 0.530 0.368
Li 0.959 0.374 0.209
Li 0.683 0.202 0.534
Li 0.638 0.940 0.055
Li 0.809 0.761 0.900
Li 0.966 0.586 0.737
Li 0.467 0.125 0.209
Li 0.336 0.801 0.374
Li 0.105 0.902 0.552
Li 0.125 0.693 0.060
Li 0.286 0.504 0.922
Li 0.784 0.030 0.368
Li 0.959 0.874 0.209
Li 0.682 0.702 0.535
H 0.658 0.383 0.680
H 0.413 0.676 0.706
H 0.460 0.798 0.860
H 0.375 0.514 0.619
H 0.080 0.645 0.377
H 0.658 0.884 0.680
H 0.375 0.015 0.618
H 0.460 0.298 0.859
H 0.413 0.175 0.706
H 0.080 0.145 0.377
N 0.464 0.224 0.981
N 0.136 0.568 0.304
N 0.301 0.644 0.631
N 0.816 0.398 0.632
N 0.464 0.724 0.981
N 0.136 0.068 0.304
N 0.301 0.144 0.631
N 0.815 0.898 0.632
O 0.966 0.979 0.976
O 0.641 0.321 0.298
O 0.966 0.479 0.976
O 0.641 0.821 0.298
Li has 3 or 4 N/O at 1.86–2.41 Å (and the next, for a site with shorter bonds, at 2.35); H has 1 N at 1.02–1.03 Å.

The lowest states of the two searches for Li13H7N4O4, in the potential:
group  atoms  Å³/atom  meV/atom
P1        28     7.61       0.0
P1        28     7.66       0.7
P1        28     7.68       1.3
P1        28     7.63       8.0
P1        56     7.65      10.4
P1        56     7.69      11.8
P1        28     7.68      18.7
P1        28     7.72      21.3
P1        28     7.75      22.5
P-1       56     7.72      23.4
P1        28     7.75      23.8
P1        28     7.78      24.3

The lowest of them:
P1; a 3.292, b 5.883, c 11.233, α 78.4, β 89.5, γ 89.4
Li 0.167 0.241 0.122
Li 0.660 0.927 0.429
Li 0.163 0.938 0.891
Li 0.142 0.302 0.778
Li 0.153 0.419 0.426
Li 0.649 0.171 0.659
Li 0.628 0.404 0.901
Li 0.645 0.790 0.770
Li 0.154 0.050 0.541
Li 0.150 0.667 0.656
Li 0.665 0.043 0.023
Li 0.654 0.543 0.541
Li 0.675 0.297 0.300
H 0.949 0.566 0.174
H 0.821 0.879 0.221
H 0.358 0.621 0.231
H 0.386 0.975 0.245
H 0.929 0.636 0.978
H 0.495 0.666 0.034
H 0.145 0.759 0.390
N 0.664 0.031 0.212
N 0.171 0.485 0.230
N 0.158 0.736 0.482
N 0.667 0.730 0.959
O 0.148 0.982 0.719
O 0.646 0.479 0.721
O 0.654 0.236 0.478
O 0.152 0.213 0.957
Li has 4 N/O at 1.90–2.39 Å; H has 1 N at 1.02 Å.

The lowest states of the two searches for Li5H6N3O, in the potential:
group  atoms  Å³/atom  meV/atom
P1        30     7.64       0.0
P-1       30     7.74       4.1
P1        30     7.68       5.8
P1        30     7.67       6.8
P1        30     7.70       8.9
P1        30     7.71       9.5
P1        30     7.82      10.0
P1        30     7.82      10.0
P1        30     7.69      10.3
P1        30     7.69      10.3
P1        30     7.74      10.3
P1        30     7.65      12.3

The lowest of them:
P1; a 4.831, b 7.039, c 7.504, α 64.1, β 88.3, γ 87.2
Li 0.017 0.704 0.405
Li 0.943 0.487 0.852
Li 0.576 0.824 0.621
Li 0.498 0.361 0.640
Li 0.499 0.587 0.145
Li 0.447 0.227 0.390
Li 0.511 0.689 0.395
Li 0.002 0.360 0.603
Li 0.020 0.546 0.169
Li 0.466 0.963 0.885
H 0.107 0.961 0.464
H 0.063 0.132 0.945
H 0.363 0.599 0.847
H 0.130 0.786 0.788
H 0.305 0.261 0.969
H 0.256 0.028 0.251
H 0.843 0.134 0.508
H 0.915 0.858 0.045
H 0.879 0.226 0.212
H 0.642 0.303 0.052
H 0.711 0.952 0.159
H 0.879 0.028 0.741
N 0.221 0.223 0.866
N 0.262 0.696 0.899
N 0.289 0.944 0.399
N 0.745 0.820 0.136
N 0.743 0.350 0.142
N 0.732 0.098 0.636
O 0.751 0.580 0.615
O 0.266 0.480 0.386
Li has 3 or 4 N/O at 1.86–2.26 Å; H has 1 N at 1.02 Å.
